# Excerpts of the magnetic runs: Zn5Fe5Co5Br24O3 (part 2 of 4)

These runs are our DFT code's, and start from VASP's structure. Unless another functional is named they are based on r²SCAN, with a Hubbard U where the polymorph has one.

The nominal charges in Zn5Fe5Co5Br24O3 are Zn +2, Fe +2, Co +2, Br -1 and O -2.

Our DFT code, linear response in r²SCAN+U, polymorph S470, in the lowest state of the search below, with U in = Co 3.98 eV, Fe 3.68 eV, cell repeated 2×1×1
Crystal: 84 atoms, lattice volume = 2031.067 Å³
Fe (atom 3 and its equivalents): n₀ = 6.2642, χ₀ = -0.0830 eV⁻¹, χ = -0.0639 eV⁻¹, U = 3.608 eV
Fe (atom 4 and its equivalents): n₀ = 6.2658, χ₀ = -0.0832 eV⁻¹, χ = -0.0640 eV⁻¹, U = 3.619 eV
Fe (atom 5 and its equivalents): n₀ = 6.2642, χ₀ = -0.0830 eV⁻¹, χ = -0.0639 eV⁻¹, U = 3.608 eV
Fe (atom 6 and its equivalents): n₀ = 6.2441, χ₀ = -0.0750 eV⁻¹, χ = -0.0573 eV⁻¹, U = 4.118 eV
Fe (atom 7 and its equivalents): n₀ = 6.2657, χ₀ = -0.0833 eV⁻¹, χ = -0.0640 eV⁻¹, U = 3.623 eV
Co (atom 8 and its equivalents): n₀ = 7.2717, χ₀ = -0.0934 eV⁻¹, χ = -0.0681 eV⁻¹, U = 3.985 eV
Co (atom 9 and its equivalents): n₀ = 7.2708, χ₀ = -0.0931 eV⁻¹, χ = -0.0680 eV⁻¹, U = 3.979 eV
Co (atom 10 and its equivalents): n₀ = 7.2721, χ₀ = -0.0935 eV⁻¹, χ = -0.0681 eV⁻¹, U = 3.986 eV
(the other sites' lines are left out, though they count in each element's mean)

U by element, polymorph S470. The U used comes from the state before the last search, as the mean over that element's sites, and the last column is how far it moves when recalculated in that search's lowest state
element  U used (eV)  from             change (eV)
Co       3.98         linear response  0.0
Fe       3.68         linear response  0.04

Occupation-matrix control in r²SCAN+U, polymorph S470, Fe with 6 electrons: 9 of 9 starts converged (the shell has 5 high-spin fillings), and the lowest 9 are listed
start                         above lowest (eV an ion)  gap (eV)  moments (μB)
↑ z2 xz yz x2-y2 xy, ↓ xz     0.0000                    3.08      Fe |m| 3.27 to 3.66 Co |m| 2.71 to 2.71
↑ z2 xz yz x2-y2 xy, ↓ yz     0.0004                    3.08      Fe |m| 3.27 to 3.66 Co |m| 2.71 to 2.71
↑ z2 xz yz x2-y2 xy, ↓ x2-y2  0.0005                    3.08      Fe |m| 3.27 to 3.66 Co |m| 2.71 to 2.71
↑ z2 xz yz x2-y2 xy, ↓ z2     0.0007                    3.02      Fe |m| 3.27 to 3.66 Co |m| 2.71 to 2.71
↑ z2 xz yz x2-y2 xy, ↓ xy     0.0045                    3.10      Fe |m| 3.27 to 3.66 Co |m| 2.71 to 2.71
↑ xz yz x2-y2 xy, ↓ xz yz     1.2170                    2.11      Fe |m| 1.71 to 1.93 Co |m| 2.71 to 2.72
↑ z2 xz yz xy, ↓ xz yz        1.2176                    2.03      Fe |m| 1.71 to 1.93 Co |m| 2.71 to 2.72
↑ xz yz x2-y2, ↓ xz yz x2-y2  1.2327                    3.24      Fe |m| 0.00 to 0.00 Co |m| 2.71 to 2.71
↑ xz yz xy, ↓ xz yz xy        1.2329                    3.23      Fe |m| 0.00 to 0.00 Co |m| 2.71 to 2.71

Occupation-matrix control in r²SCAN+U, polymorph S470, Co with 7 electrons: 12 of 12 starts converged (the shell has 10 high-spin fillings), and the lowest 10 are listed
start                            above lowest (eV an ion)  gap (eV)  moments (μB)
↑ z2 xz yz x2-y2 xy, ↓ x2-y2 xy  0.0000                    3.08      Fe |m| 3.27 to 3.66 Co |m| 2.71 to 2.71
↑ z2 xz yz x2-y2 xy, ↓ yz xy     0.1701                    2.65      Fe |m| 3.27 to 3.66 Co |m| 2.68 to 2.69 Br |m| 0.00 to 0.10
↑ z2 xz yz x2-y2 xy, ↓ xz yz     0.1701                    2.64      Fe |m| 3.27 to 3.66 Co |m| 2.68 to 2.69 Br |m| 0.00 to 0.10
↑ z2 xz yz x2-y2 xy, ↓ xz xy     0.1704                    2.63      Fe |m| 3.27 to 3.66 Co |m| 2.68 to 2.69 Br |m| 0.00 to 0.11
↑ z2 xz yz x2-y2 xy, ↓ xz x2-y2  0.6067                    2.55      Fe |m| 3.27 to 3.66 Co |m| 2.76 to 2.77
↑ z2 xz yz x2-y2 xy, ↓ z2 xz     0.6067                    2.55      Fe |m| 3.27 to 3.66 Co |m| 2.76 to 2.77
↑ z2 xz yz x2-y2 xy, ↓ yz x2-y2  0.6071                    2.70      Fe |m| 3.27 to 3.66 Co |m| 2.76 to 2.77
↑ z2 xz yz x2-y2 xy, ↓ z2 yz     0.6071                    2.70      Fe |m| 3.27 to 3.66 Co |m| 2.76 to 2.77
↑ z2 xz yz x2-y2 xy, ↓ z2 xy     0.6126                    2.48      Fe |m| 3.27 to 3.66 Co |m| 2.76 to 2.77
↑ z2 xz yz xy, ↓ xz yz xy        0.9087                    1.73      Fe |m| 3.27 to 3.66 Co |m| 0.96 to 0.97

U-ramping in r²SCAN+U, polymorph S470
share of U  E (eV)         gap (eV)
0           -133477.36508  0.232
0.1         -133476.6034   0.551
0.2         -133475.88489  0.869
0.4         -133474.53773  1.51
0.6         -133473.28879  2.143
0.8         -133472.12718  2.723
1           -133471.04682  3.056

The routes to the ground state at that U, polymorph S470. Each is named for its start, which the run is free to leave. The fillings tried have the nominal charge's count of electrons, or one within an electron of it. Where none of them beat the state that the search began with, an element's lowest filling is that state's
route                          E (eV)         gap (eV)  moments (μB)
lowest of all                  -133471.05926  3.085     Fe +3.65,+3.65,+3.66,+3.27,+3.65 Co +2.71,+2.71,+2.71,+2.71,+2.71
each element's lowest filling  -133471.05912  3.084     Fe +3.65,+3.65,+3.66,+3.27,+3.65 Co +2.71,+2.71,+2.71,+2.71,+2.71
Our code's search              -133471.05357  3.006     Fe +3.66,+3.65,+3.66,-3.27,+3.65 Co +2.71,+2.71,+2.71,+2.71,+2.71
U-ramping                      -133471.04682  3.056     Fe +3.65,+3.65,+3.66,+3.27,+3.65 Co +2.71,+2.71,+2.71,+2.71,+2.71

Unlike fillings after relaxation of the cell and atoms in r²SCAN+U+D4, polymorph S470. The spin orders are calculated on filling 1
state      atoms  volume (Å³ an atom)  space group  E (eV)         gap (eV)  moments (μB)
filling 1  42     24.641               P1           -133475.76234  3.19      Fe +3.68,+3.68,+3.68,+3.33,+3.68 Co +2.73,+2.73,+2.73,+2.73,+2.73
filling 2  42     24.655               P1           -133475.75132  3.209     Fe +3.67,+3.67,+3.67,+3.33,+3.67 Co +2.73,+2.73,+2.73,+2.73,+2.73
filling 3  42     24.613               P1           -133475.72317  3.158     Fe +3.68,+3.68,+3.68,+3.33,+3.68 Co +2.73,+2.73,+2.73,+2.73,+2.73

The same in HSE06+D4, polymorph S470
state      E (eV)         gap (eV)  moments (μB)
filling 1  -133198.96842  3.04      Fe +3.65,+3.65,+3.65,+3.31,+3.65 Co +2.69,+2.69,+2.69,+2.69,+2.69 Br |m| 0.00 to 0.10
filling 3  -133198.92593  3.04      Fe +3.65,+3.65,+3.65,+3.31,+3.65 Co +2.69,+2.69,+2.69,+2.69,+2.69 Br |m| 0.00 to 0.10

The primitive cell to which the supercells and wavevectors below refer, and its spins, polymorph S470
a =   6.5151  -0.0054  -0.2236  (Å; length 6.519)
b =   3.2390   5.6671  -0.1018  (Å; length 6.528)
c =   0.0478   2.2098  28.0180  (Å; length 28.105)
element  fractional position   moment (μB)
Fe       0.0816 0.2215 0.5002  +3.68
Fe       0.1574 0.8020 0.7247  +3.68
Fe       0.4144 0.5558 0.5001  +3.68
Fe       0.3631 0.4722 0.9767  +3.33
Fe       0.3402 0.9734 0.2758  +3.68
Co       0.6738 0.3068 0.2758  +2.73
Co       0.8241 0.4685 0.7248  +2.73
Co       0.0070 0.6401 0.2760  +2.73
Co       0.4905 0.1356 0.7243  +2.73
Co       0.7488 0.8873 0.5002  +2.73

Collinear spin orders in r²SCAN+U, polymorph S470: the lowest 14 of 32, each against parallel spins in its own supercell (rows of the matrix on the primitive cell)
supercell    spins                 above parallel (meV a primitive cell)  gap (eV)
100/010/001  uduudddddu            -6.124                                 3.17
100/010/001  ududdddddu            -5.503                                 3.17
100/010/001  uudduuuuuu            3.379                                  3.18
100/010/001  ududdddddd            4.056                                  3.20
100/010/001  uuuduuuuud            4.874                                  3.20
100/011/002  uuduuuuuddddududdduu  5.199                                  3.27
100/011/002  duududddduuduuduuuud  5.216                                  3.30
100/011/002  duduuduuddududdudduu  5.540                                  3.33
100/011/002  uudududdddududuuuuuu  5.560                                  3.28
100/011/002  uduudddddddudduuuuuu  6.131                                  3.31
100/011/002  uuuudduuuudddduddddd  8.483                                  3.31
100/011/002  uudduduuddddduuddduu  9.261                                  3.30
100/010/001  uduudduudu            9.542                                  3.19
100/011/002  uuududddduduuduuuuud  9.552                                  3.28

The order that is called the lowest from here on, polymorph S470
uduudddddu in 100/010/001

Heisenberg fit, E = −Σ J s·s′ over pairs of unit spins within 9.0 Å, polymorph S470: 32 orders, rms energy 13.668 meV, rms miss of an order that is left out 0.515 meV
pair   distance (Å)  pairs a cell  J (meV)  error (meV)
Co–Co  3.76–3.78     6             0.847    0.019
Co–Co  6.52–6.65     19            -0.027   0.009
Co–Co  7.52–7.66     10            -0.285   0.014
Co–Co  8.50–8.54     8             0.065    0.015
Co–Fe  3.76–3.79     18            0.845    0.009
Co–Fe  6.64–6.66     10            0.072    0.019
Co–Fe  7.49–7.65     29            -0.265   0.007
Co–Fe  7.78–7.81     2             -0.014   0.033
Co–Fe  8.39–8.55     23            0.024    0.008
Co–Fe  8.69–8.78     2             -0.022   0.029
Fe–Fe  3.76–3.78     3             0.598    0.032
Fe–Fe  6.52–6.66     19            -0.044   0.010
Fe–Fe  7.17–7.17     1             -0.016   0.065
Fe–Fe  7.52–7.66     7             -0.284   0.023
Fe–Fe  8.50–8.54     8             0.093    0.018
Fe–Fe  8.89–8.92     3             0.006    0.021

Our DFT code, HSE06, polymorph S470, the lowest order, run in supercell 100/010/001
Crystal: 42 atoms, lattice volume = 1034.901 Å³
Magnetization: -5.0000 μB (203.0000 up, 208.0000 down)
Absolute magnetization: 35.3518 μB (∫|ρ↑−ρ↓|, with the PAW one-centre terms)
E sigma→0 (E₀):  -133188.776240 eV

Our DFT code, HSE06, polymorph S470, a rival (ududdddddu in 100/010/001), run in supercell 100/010/001
Crystal: 42 atoms, lattice volume = 1034.901 Å³
Magnetization: -13.0000 μB (199.0000 up, 212.0000 down)
Absolute magnetization: 35.3645 μB (∫|ρ↑−ρ↓|, with the PAW one-centre terms)
E sigma→0 (E₀):  -133188.775433 eV

That rival above the lowest order, polymorph S470. It is the closest among the orders that fit one supercell with the lowest, kept their moments before the hybrid and differ from it in the fitted pairs' alignments. The hybrid's difference is rounded to a hundredth of a meV
functional  meV a primitive cell
r²SCAN+U    0.621
HSE06       0.810

Classical Monte Carlo on the fitted couplings, without anisotropy, polymorph S470. The order parameter m is the root of the spins' share in their strongest wavevector, and the other columns are the largest cell's. χ is from the net moment's mean square with nothing subtracted, so in a cell with a net moment it grows with the cell
T (K)  m, 720 spins  m, 1280 spins  m, 2880 spins  C (k_B a spin)  χ (μB/T a spin)  net moment / saturation  wavevector
1.37   0.493         0.658          0.483          0.91            0.389            0.008                    0.25 0.083 0.5
1.82   0.504         0.703          0.476          0.98            0.358            0.009                    0.25 0.083 0
2.25   0.490         0.615          0.471          1.09            0.38             0.010                    0.25 0.083 0.5
2.98   0.455         0.718          0.425          0.99            0.396            0.012                    0.25 0.167 0
3.96   0.450         0.588          0.365          1.11            0.436            0.015                    0.25 0.167 0.5
5      0.422         0.434          0.252          1.23            0.567            0.019                    0.167 0.083 0
6.49   0.333         0.244          0.185          1.16            0.493            0.020                    0.167 0.083 0.5
8.61   0.261         0.203          0.143          0.95            0.383            0.021                    0.167 0.083 0
10.7   0.231         0.179          0.125          0.71            0.302            0.021                    0.167 0.167 0.5

Peaks in that Monte Carlo, polymorph S470
spins  peak of m's variance (K)  maximum of smoothed C (K)  its height (k_B a spin)
720    4.85                      6.49                       1.37
1280   2.76                      6.49                       1.37
2880   4.33                      6.05                       1.26
peak of m's variance for 8 sets of couplings drawn from the fit's errors, each cooled through half as many temperatures, 720 spins (K): 0.84, 3.71, 2.66, 4.25, 2.58, 4.93, 1.79, 4.79
their standard deviation (K): 1.47
m at the lowest temperature (0.724 K), from the smallest cell to the largest: 0.534, 0.902, 0.503
the largest cell's strongest wavevector at the 27 temperatures below the peak: 0.25 0.083 0.5 at 12; 0.25 0.167 0.5 at 8; 0.25 0.083 0 at 5; 0.25 0.167 0 at 2
its highest m there: 0.538, too low to establish an order with one wavevector

The lowest order after its own relaxation in r²SCAN+U+D4, polymorph S470
state         atoms  volume (Å³ an atom)  space group  E (eV)         gap (eV)  moments (μB)
lowest order  42     24.641               P1           -133475.76847  3.205     Fe +3.68,-3.68,+3.68,+3.33,-3.68 Co -2.73,-2.73,-2.73,-2.73,+2.73



Our DFT code, the lowest of the runs with spin–orbit coupling, polymorph S470. Fully relativistic potentials give this energy a zero of its own.
  R²SCAN+U gives a shell that isn't half full too little orbital moment, in an f shell by several times, so its orbital and total
  moments here are unreliable
Magnetization: |M| = 4.9935 μB,  M = (-0.0002, -0.0002, -4.9935) μB
E sigma→0 (E₀):  -133364.775740 eV
--- Hubbard shell moments (per corrected site; Tr N in electrons; μ in μ_B) ---
  shell 0 (Fe): Tr N=6.2486  μ_S=(+0.0001, -0.0001, +3.7347)  μ_L=(+0.0045, -0.0052, +0.0629)  μ=(+0.0045, -0.0053, +3.7976)
  shell 1 (Fe): Tr N=6.2490  μ_S=(-0.0001, +0.0001, -3.7339)  μ_L=(-0.0045, +0.0057, -0.0624)  μ=(-0.0046, +0.0058, -3.7963)
  shell 2 (Fe): Tr N=6.2482  μ_S=(+0.0001, -0.0001, +3.7351)  μ_L=(+0.0040, -0.0054, +0.0630)  μ=(+0.0041, -0.0055, +3.7981)
  shell 3 (Fe): Tr N=6.2288  μ_S=(-0.0000, -0.0000, +3.7206)  μ_L=(-0.0031, +0.0002, +0.0353)  μ=(-0.0032, +0.0002, +3.7560)
  shell 4 (Fe): Tr N=6.2492  μ_S=(-0.0001, +0.0001, -3.7338)  μ_L=(-0.0045, +0.0057, -0.0624)  μ=(-0.0045, +0.0058, -3.7962)
  (the other shells' lines are left out)

Our DFT code, high-frequency dielectric tensor by linear response in HSE06, polymorph S470, and the hybrid's share of exact exchange
  3.803    0.023   -0.001
  0.023    3.839   -0.015
 -0.001   -0.015    3.245
3 / trace = 3 / 10.887 = 0.276
Our DFT code warned that the k-mesh looks too coarse for this response.

On the structure relaxed in r2SCAN+EpsX+D4, polymorph S470 (42 atoms, P1, 24.156 Å³ an atom). The gaps are between the points of a coarse k-mesh, and so are upper limits
method and order                E (eV)         gap (eV)  net moment (μB)  moments (μB)
r2SCAN+EpsX+D4, lowest order    -133448.13432  4.773     -5.0             Fe +3.68,-3.68,+3.69,+3.34,-3.68 Co -2.74,-2.74,-2.73,-2.73,+2.74
r2SCAN+EpsX+D4, parallel spins  -133448.12754  4.767     35.0             Fe +3.68,+3.68,+3.69,+3.34,+3.68 Co +2.74,+2.74,+2.73,+2.73,+2.74
HSE06+D4, lowest order          -133199.08667  2.998     -5.0             Fe +3.63,-3.63,+3.64,+3.29,-3.63 Co -2.68,-2.68,-2.68,-2.68,+2.68 Br |m| 0.00 to 0.11

The lowest order's own cell after that relaxation, and its moments over 0.3 μB, polymorph S470
a =   6.4709  -0.0040  -0.2271  (Å; length 6.475)
b =   3.2180   5.6401  -0.1099  (Å; length 6.494)
c =   0.0249   2.1679  27.7887  (Å; length 27.873)
element  fractional position   moment (μB)
Fe       0.0830 0.2205 0.5003  +3.68
Fe       0.1564 0.8015 0.7241  -3.68
Fe       0.4148 0.5554 0.5003  +3.69
Fe       0.3601 0.4755 0.9769  +3.34
Fe       0.3430 0.9722 0.2763  -3.68
Co       0.6765 0.3055 0.2763  -2.73
Co       0.8235 0.4676 0.7242  -2.73
Co       0.0099 0.6390 0.2763  -2.73
Co       0.4892 0.1354 0.7239  -2.73
Co       0.7498 0.8863 0.5003  +2.74

Starting structure, polymorph S510 (state S502), from a relaxation in r²SCAN+rVV10 that didn't meet its tolerances
atoms  volume (Å³ an atom)
42     23.938

Our DFT code, linear response in r²SCAN+U, polymorph S510, in a first state, with U in = Co 4.0 eV, Fe 4.0 eV, cell repeated 2×1×1
Crystal: 84 atoms, lattice volume = 2010.757 Å³
Fe (atom 3 and its equivalents): n₀ = 6.2535, χ₀ = -0.0784 eV⁻¹, χ = -0.0613 eV⁻¹, U = 3.552 eV
Fe (atom 4 and its equivalents): n₀ = 6.2527, χ₀ = -0.0788 eV⁻¹, χ = -0.0615 eV⁻¹, U = 3.573 eV
Fe (atom 5 and its equivalents): n₀ = 6.2510, χ₀ = -0.0768 eV⁻¹, χ = -0.0583 eV⁻¹, U = 4.139 eV
Fe (atom 6 and its equivalents): n₀ = 6.2543, χ₀ = -0.0789 eV⁻¹, χ = -0.0616 eV⁻¹, U = 3.569 eV
Fe (atom 7 and its equivalents): n₀ = 6.2534, χ₀ = -0.0784 eV⁻¹, χ = -0.0613 eV⁻¹, U = 3.552 eV
Co (atom 8 and its equivalents): n₀ = 7.2687, χ₀ = -0.0926 eV⁻¹, χ = -0.0677 eV⁻¹, U = 3.974 eV
Co (atom 9 and its equivalents): n₀ = 7.2681, χ₀ = -0.0925 eV⁻¹, χ = -0.0677 eV⁻¹, U = 3.972 eV
Co (atom 10 and its equivalents): n₀ = 7.2683, χ₀ = -0.0925 eV⁻¹, χ = -0.0676 eV⁻¹, U = 3.973 eV
(the other sites' lines are left out, though they count in each element's mean)

Our DFT code, linear response in r²SCAN+U, polymorph S510, in the lowest state of the search below, with U in = Co 3.97 eV, Fe 3.68 eV, cell repeated 2×1×1
Crystal: 84 atoms, lattice volume = 2010.757 Å³
Fe (atom 3 and its equivalents): n₀ = 6.2620, χ₀ = -0.0822 eV⁻¹, χ = -0.0635 eV⁻¹, U = 3.588 eV
Fe (atom 4 and its equivalents): n₀ = 6.2610, χ₀ = -0.0828 eV⁻¹, χ = -0.0637 eV⁻¹, U = 3.613 eV
Fe (atom 5 and its equivalents): n₀ = 6.2584, χ₀ = -0.0804 eV⁻¹, χ = -0.0602 eV⁻¹, U = 4.165 eV
Fe (atom 6 and its equivalents): n₀ = 6.2627, χ₀ = -0.0827 eV⁻¹, χ = -0.0637 eV⁻¹, U = 3.603 eV
Fe (atom 7 and its equivalents): n₀ = 6.2619, χ₀ = -0.0822 eV⁻¹, χ = -0.0635 eV⁻¹, U = 3.588 eV
Co (atom 8 and its equivalents): n₀ = 7.2695, χ₀ = -0.0930 eV⁻¹, χ = -0.0679 eV⁻¹, U = 3.976 eV
Co (atom 9 and its equivalents): n₀ = 7.2690, χ₀ = -0.0930 eV⁻¹, χ = -0.0679 eV⁻¹, U = 3.975 eV
Co (atom 10 and its equivalents): n₀ = 7.2692, χ₀ = -0.0929 eV⁻¹, χ = -0.0679 eV⁻¹, U = 3.975 eV
(the other sites' lines are left out, though they count in each element's mean)

U by element, polymorph S510. The U used comes from the state before the last search, as the mean over that element's sites, and the last column is how far it moves when recalculated in that search's lowest state
element  U used (eV)  from             change (eV)
Co       3.97         linear response  0.01
Fe       3.68         linear response  0.03

Occupation-matrix control in r²SCAN+U, polymorph S510, Fe with 6 electrons: 9 of 9 starts converged (the shell has 5 high-spin fillings), and the lowest 9 are listed
start                         above lowest (eV an ion)  gap (eV)  moments (μB)
↑ z2 xz yz x2-y2 xy, ↓ xz     0.0000                    2.83      Fe |m| 3.24 to 3.66 Co |m| 2.71 to 2.71
↑ z2 xz yz x2-y2 xy, ↓ yz     0.0001                    2.83      Fe |m| 3.24 to 3.66 Co |m| 2.71 to 2.71
↑ z2 xz yz x2-y2 xy, ↓ xy     0.0045                    2.83      Fe |m| 3.23 to 3.66 Co |m| 2.71 to 2.71
↑ z2 xz yz x2-y2 xy, ↓ z2     0.5685                    1.81      Fe |m| 3.24 to 3.68 Co |m| 2.71 to 2.71
↑ z2 xz yz x2-y2 xy, ↓ x2-y2  0.7156                    1.56      Fe |m| 3.27 to 3.69 Co |m| 2.71 to 2.71
↑ z2 xz yz, ↓ z2 xz yz        0.9478                    2.02      Fe |m| 1.93 to 3.23 Co |m| 2.71 to 2.71
↑ xz yz xy, ↓ xz yz xy        1.2059                    3.00      Fe |m| 0.00 to 0.02 Co |m| 2.71 to 2.71
↑ z2 xz yz xy, ↓ xz yz        1.2126                    2.02      Fe |m| 1.64 to 1.94 Co |m| 2.71 to 2.71
↑ z2 xz yz xy, ↓ xz xy        1.2126                    2.01      Fe |m| 1.64 to 1.94 Co |m| 2.71 to 2.71

Occupation-matrix control in r²SCAN+U, polymorph S510, Co with 7 electrons: 12 of 12 starts converged (the shell has 10 high-spin fillings), and the lowest 10 are listed
start                            above lowest (eV an ion)  gap (eV)  moments (μB)
↑ z2 xz yz x2-y2 xy, ↓ x2-y2 xy  0.0000                    2.83      Fe |m| 3.24 to 3.66 Co |m| 2.71 to 2.71
↑ z2 xz yz x2-y2 xy, ↓ yz xy     0.1727                    2.27      Fe |m| 3.24 to 3.66 Co |m| 2.68 to 2.69 Br |m| 0.00 to 0.11
↑ z2 xz yz x2-y2 xy, ↓ xz xy     0.1739                    2.27      Fe |m| 3.24 to 3.66 Co |m| 2.69 to 2.69 Br |m| 0.00 to 0.11
↑ z2 xz yz x2-y2 xy, ↓ xz yz     0.1754                    2.33      Fe |m| 3.24 to 3.66 Co |m| 2.69 to 2.69 Br |m| 0.00 to 0.11
↑ z2 xz yz x2-y2 xy, ↓ z2 xy     0.6042                    2.52      Fe |m| 3.24 to 3.66 Co |m| 2.77 to 2.77
↑ z2 xz yz x2-y2 xy, ↓ z2 yz     0.6055                    2.31      Fe |m| 3.24 to 3.66 Co |m| 2.77 to 2.77
↑ z2 xz yz x2-y2 xy, ↓ yz x2-y2  0.6057                    2.31      Fe |m| 3.24 to 3.66 Co |m| 2.77 to 2.77
↑ z2 xz yz x2-y2 xy, ↓ z2 xz     0.6081                    2.26      Fe |m| 3.24 to 3.66 Co |m| 2.77 to 2.77
↑ z2 xz yz x2-y2 xy, ↓ xz x2-y2  0.6082                    2.26      Fe |m| 3.24 to 3.66 Co |m| 2.77 to 2.77
↑ xz yz x2-y2 xy, ↓ xz yz xy     1.2826                    0.52      Fe |m| 3.23 to 3.66 Co |m| 1.21 to 1.21 Br |m| 0.00 to 0.19

U-ramping in r²SCAN+U, polymorph S510
share of U  E (eV)         gap (eV)
0           -133477.34677  0.096
0.1         -133476.58515  0.155
0.2         -133475.86691  0.431
0.4         -133474.51911  1.051
0.6         -133473.27044  1.667
0.8         -133472.10991  2.258
1           -133471.03113  2.826

The routes to the ground state at that U, polymorph S510. Each is named for its start, which the run is free to leave. The fillings tried have the nominal charge's count of electrons, or one within an electron of it. Where none of them beat the state that the search began with, an element's lowest filling is that state's
route                          E (eV)         gap (eV)  moments (μB)
lowest of all                  -133471.03156  2.827     Fe +3.66,+3.66,+3.24,+3.66,+3.66 Co +2.71,+2.71,+2.71,+2.71,+2.71
each element's lowest filling  -133471.03156  2.827     Fe +3.66,+3.66,+3.24,+3.66,+3.66 Co +2.71,+2.71,+2.71,+2.71,+2.71
Our code's search              -133471.03116  2.815     Fe +3.66,-3.66,-3.23,+3.66,-3.66 Co +2.71,+2.71,+2.71,+2.71,+2.71
U-ramping                      -133471.03113  2.826     Fe +3.66,+3.66,+3.24,+3.66,+3.66 Co +2.71,+2.71,+2.71,+2.71,+2.71

Unlike fillings after relaxation of the cell and atoms in r²SCAN+U+D4, polymorph S510. The spin orders are calculated on filling 1
state      atoms  volume (Å³ an atom)  space group  E (eV)         gap (eV)  moments (μB)
filling 1  42     24.729               P1           -133475.58154  2.99      Fe +3.68,+3.68,+3.27,+3.68,+3.68 Co +2.73,+2.73,+2.73,+2.73,+2.72
filling 2  42     24.775               P1           -133475.57488  2.993     Fe +3.67,+3.67,+3.27,+3.67,+3.67 Co +2.72,+2.73,+2.73,+2.73,+2.72
filling 3  42     24.707               P1           -133475.56038  2.99      Fe +3.68,+3.68,+3.27,+3.67,+3.68 Co +2.72,+2.73,+2.72,+2.73,+2.72

The same in HSE06+D4, polymorph S510
state      E (eV)         gap (eV)  moments (μB)
filling 1  -133198.82275  2.602     Fe +3.65,+3.65,+3.25,+3.65,+3.65 Co +2.69,+2.69,+2.69,+2.69,+2.69 Br |m| 0.00 to 0.11
filling 3  -133198.80116  2.586     Fe +3.65,+3.65,+3.25,+3.64,+3.65 Co +2.69,+2.69,+2.69,+2.69,+2.69 Br |m| 0.00 to 0.11

The primitive cell to which the supercells and wavevectors below refer, and its spins, polymorph S510
a =   6.5294   0.0012   0.0005  (Å; length 6.529)
b =   3.2549   5.6682  -0.0005  (Å; length 6.536)
c =   0.8249   1.8968  28.0659  (Å; length 28.142)
element  fractional position   moment (μB)
Fe       0.9717 0.0219 0.5006  +3.68
Fe       0.3068 0.3541 0.5006  +3.68
Fe       0.1685 0.7116 0.0345  +3.27
Fe       0.9656 0.4288 0.2763  +3.68
Fe       0.6421 0.6859 0.5005  +3.68
Co       0.3145 0.9458 0.7244  +2.73
Co       0.2992 0.7623 0.2759  +2.73
Co       0.6478 0.2791 0.7243  +2.73
Co       0.6325 0.0953 0.2760  +2.73
Co       0.9809 0.6127 0.7239  +2.72

Collinear spin orders in r²SCAN+U, polymorph S510: the lowest 14 of 32, each against parallel spins in its own supercell (rows of the matrix on the primitive cell)
supercell    spins                 above parallel (meV a primitive cell)  gap (eV)
100/010/001  uuududdddd            -5.897                                 2.96
100/010/001  uudduddddd            -5.364                                 2.98
100/010/001  uudduddudd            1.076                                  2.96
100/010/001  uuuddududu            1.689                                  2.96
100/010/001  uuduuddddd            1.816                                  2.97
100/010/001  uudddududu            2.072                                  2.97
101/011/002  duuudududuuddduududu  2.265                                  2.99
200/010/001  uuuuuuuuuudduudddddd  3.438                                  3.01
200/010/001  udduduuuuuuuuuuddddd  3.573                                  3.04
200/010/001  uuduudddduududduuuuu  3.822                                  3.00
100/010/001  uuduuuuuud            4.200                                  2.94
100/010/001  uuduuududu            4.505                                  2.97
100/010/001  uudduuuuuu            5.477                                  2.97
100/010/001  uuuduuuuuu            5.621                                  2.97

The order that is called the lowest from here on, polymorph S510
uuududdddd in 100/010/001

Heisenberg fit, E = −Σ J s·s′ over pairs of unit spins within 9.5 Å, polymorph S510: 32 orders, rms energy 10.294 meV, rms miss of an order that is left out 0.566 meV
pair   distance (Å)  pairs a cell  J (meV)         error (meV)
Co–Co  3.77–3.78     12            0.807           0.016
Co–Co  6.53–6.55     15            -0.032          0.014
Co–Co  7.54–7.56     12            -0.329          0.014
Co–Fe  3.77–3.78     6             0.726           0.019
Co–Fe  6.63–6.68     15            -0.007          0.017
Co–Fe  6.93–6.93     1             -0.020          0.080
Co–Fe  7.53–7.67     23            -0.171          0.011
Co–Fe  8.50–8.64     33            0.012           0.009
Co–Fe  8.85–8.97     2             not determined
Co–Fe  9.13–9.27     2             not determined
Co–Fe  9.33–9.34     1             not determined
Fe–Fe  3.76–3.80     9             0.698           0.020
Fe–Fe  6.53–6.66     18            -0.029          0.012
Fe–Fe  7.18–7.18     1             0.042           0.081
Fe–Fe  7.53–7.66     12            -0.276          0.014
Fe–Fe  8.22–8.25     2             -0.018          0.042
Fe–Fe  8.52–8.55     6             0.080           0.017

Our DFT code, HSE06, polymorph S510, the lowest order, run in supercell 100/010/001
Crystal: 42 atoms, lattice volume = 1038.603 Å³
Magnetization: -3.0000 μB (204.0000 up, 207.0000 down)
Absolute magnetization: 35.3606 μB (∫|ρ↑−ρ↓|, with the PAW one-centre terms)
E sigma→0 (E₀):  -133188.664391 eV

Our DFT code, HSE06, polymorph S510, a rival (uudduddddd in 100/010/001), run in supercell 100/010/001
Crystal: 42 atoms, lattice volume = 1038.603 Å³
Magnetization: -11.0000 μB (200.0000 up, 211.0000 down)
Absolute magnetization: 35.3730 μB (∫|ρ↑−ρ↓|, with the PAW one-centre terms)
E sigma→0 (E₀):  -133188.663660 eV

That rival above the lowest order, polymorph S510. It is the closest among the orders that fit one supercell with the lowest, kept their moments before the hybrid and differ from it in the fitted pairs' alignments. The hybrid's difference is rounded to a hundredth of a meV
functional  meV a primitive cell
r²SCAN+U    0.533
HSE06       0.730

Classical Monte Carlo on the fitted couplings, without anisotropy, polymorph S510. Those that aren't determined keep the damped fit's own values. The order parameter m is the root of the spins' share in their strongest wavevector, and the other columns are the largest cell's. χ is from the net moment's mean square with nothing subtracted, so in a cell with a net moment it grows with the cell
T (K)  m, 720 spins  m, 1280 spins  m, 2880 spins  C (k_B a spin)  χ (μB/T a spin)  net moment / saturation  wavevector
1.04   0.499         0.469          0.487          1.05            0.338            0.007                    0.25 0.167 0.5
1.38   0.496         0.455          0.447          1.11            0.32             0.008                    0.25 0.167 0.5
1.84   0.473         0.444          0.433          1.00            0.324            0.009                    0.167 0.25 0
2.27   0.456         0.426          0.419          1.04            0.308            0.010                    0.167 0.25 0
3.01   0.433         0.398          0.391          1.00            0.35             0.012                    0.167 0.25 0
4      0.412         0.327          0.225          1.21            0.401            0.014                    0.25 0.167 0.5
5      0.365         0.261          0.194          1.20            0.438            0.017                    0.083 0.25 0
6.56   0.285         0.220          0.156          1.14            0.444            0.020                    0.167 0.917 0
8.71   0.238         0.189          0.131          0.75            0.307            0.019                    0.25 0.167 0.5

Peaks in that Monte Carlo, polymorph S510
spins  peak of m's variance (K)  maximum of smoothed C (K)  its height (k_B a spin)
720    3.41                      5.31                       1.38
1280   3.95                      4.61                       1.29
2880   3.26                      4.29                       1.40
peak of m's variance for 8 sets of couplings drawn from the fit's errors, each cooled through half as many temperatures, 720 spins (K): 2.62, 3.45, 2.07, 3.84, 2.71, 4.34, 3.24, 3.8
their standard deviation (K): 0.75
m at the lowest temperature (0.592 K), from the smallest cell to the largest: 0.588, 0.483, 0.493
the largest cell's strongest wavevector at the 26 temperatures below the peak: 0.25 0.167 0.5 at 13; 0.167 0.25 0.5 at 8; 0.167 0.25 0 at 4; 0.25 0.167 0 at 1
its highest m there: 0.503, too low to establish an order with one wavevector

The lowest order after its own relaxation in r²SCAN+U+D4, polymorph S510
state         atoms  volume (Å³ an atom)  space group  E (eV)         gap (eV)  moments (μB)
lowest order  42     24.729               P1           -133475.58759  2.98      Fe +3.68,+3.68,+3.27,-3.68,+3.68 Co -2.72,-2.73,-2.72,-2.73,-2.72



Our DFT code, the lowest of the runs with spin–orbit coupling, polymorph S510. Fully relativistic potentials give this energy a zero of its own.
  R²SCAN+U gives a shell that isn't half full too little orbital moment, in an f shell by several times, so its orbital and total
  moments here are unreliable
Magnetization: |M| = 2.9937 μB,  M = (+0.0002, -2.9937, -0.0002) μB
E sigma→0 (E₀):  -133364.604995 eV
--- Hubbard shell moments (per corrected site; Tr N in electrons; μ in μ_B) ---
  shell 0 (Fe): Tr N=6.2480  μ_S=(+0.0002, +3.7357, +0.0001)  μ_L=(+0.0113, +0.0525, +0.0048)  μ=(+0.0115, +3.7882, +0.0049)
  shell 1 (Fe): Tr N=6.2472  μ_S=(-0.0000, +3.7366, -0.0000)  μ_L=(+0.0003, +0.0343, -0.0016)  μ=(+0.0003, +3.7709, -0.0017)
  shell 2 (Fe): Tr N=6.2494  μ_S=(-0.0002, +3.7034, -0.0000)  μ_L=(-0.0146, +0.0605, +0.0058)  μ=(-0.0148, +3.7638, +0.0058)
  shell 3 (Fe): Tr N=6.2492  μ_S=(-0.0002, -3.7337, -0.0001)  μ_L=(-0.0110, -0.0530, -0.0047)  μ=(-0.0112, -3.7867, -0.0048)
  shell 4 (Fe): Tr N=6.2479  μ_S=(+0.0002, +3.7358, +0.0001)  μ_L=(+0.0115, +0.0525, +0.0049)  μ=(+0.0117, +3.7882, +0.0050)
  (the other shells' lines are left out)

Our DFT code, high-frequency dielectric tensor by linear response in HSE06, polymorph S510, and the hybrid's share of exact exchange
  3.810    0.024   -0.013
  0.024    3.836    0.010
 -0.013    0.010    3.238
3 / trace = 3 / 10.884 = 0.276
Our DFT code warned that the k-mesh looks too coarse for this response.

On the structure relaxed in r2SCAN+EpsX+D4, polymorph S510 (42 atoms, P1, 24.233 Å³ an atom). The gaps are between the points of a coarse k-mesh, and so are upper limits
method and order                E (eV)         gap (eV)  net moment (μB)  moments (μB)
r2SCAN+EpsX+D4, lowest order    -133447.95976  4.322     -3.0             Fe +3.68,+3.69,+3.28,-3.68,+3.68 Co -2.73,-2.74,-2.73,-2.74,-2.73
r2SCAN+EpsX+D4, parallel spins  -133447.95312  4.327     35.0             Fe +3.68,+3.69,+3.28,+3.68,+3.68 Co +2.73,+2.74,+2.73,+2.74,+2.73
HSE06+D4, lowest order          -133198.94505  2.558     -3.0             Fe +3.63,+3.64,+3.22,-3.63,+3.63 Co -2.68,-2.68,-2.68,-2.68,-2.68 Br |m| 0.00 to 0.11

The lowest order's own cell after that relaxation, and its moments over 0.3 μB, polymorph S510
a =   6.4860   0.0002  -0.0014  (Å; length 6.486)
b =   3.2325   5.6384   0.0006  (Å; length 6.499)
c =   0.8107   1.8973  27.8309  (Å; length 27.907)
element  fractional position   moment (μB)
Fe       0.9700 0.0219 0.5006  +3.68
Fe       0.3061 0.3542 0.5006  +3.69
Fe       0.1714 0.7152 0.0339  +3.28
Fe       0.9660 0.4276 0.2771  -3.68
Fe       0.6424 0.6855 0.5005  +3.68
Co       0.3132 0.9466 0.7238  -2.73
Co       0.2994 0.7613 0.2765  -2.74
Co       0.6466 0.2798 0.7239  -2.73
Co       0.6329 0.0942 0.2767  -2.74
Co       0.9797 0.6133 0.7235  -2.73

Starting structure, polymorph S513, from a relaxation in r²SCAN+rVV10 that didn't meet its tolerances
atoms  volume (Å³ an atom)
42     23.839

Our DFT code, linear response in r²SCAN+U, polymorph S513, in a first state, with U in = Co 4.0 eV, Fe 4.0 eV, cell repeated 2×1×1
Crystal: 84 atoms, lattice volume = 2002.441 Å³
Fe (atom 3 and its equivalents): n₀ = 6.2562, χ₀ = -0.0794 eV⁻¹, χ = -0.0629 eV⁻¹, U = 3.310 eV
Fe (atom 4 and its equivalents): n₀ = 6.2549, χ₀ = -0.0793 eV⁻¹, χ = -0.0629 eV⁻¹, U = 3.283 eV
Fe (atom 5 and its equivalents): n₀ = 6.2554, χ₀ = -0.0791 eV⁻¹, χ = -0.0628 eV⁻¹, U = 3.275 eV
Fe (atom 6 and its equivalents): n₀ = 6.2560, χ₀ = -0.0777 eV⁻¹, χ = -0.0600 eV⁻¹, U = 3.789 eV
Fe (atom 7 and its equivalents): n₀ = 6.2541, χ₀ = -0.0793 eV⁻¹, χ = -0.0629 eV⁻¹, U = 3.287 eV
Co (atom 8 and its equivalents): n₀ = 7.2721, χ₀ = -0.0935 eV⁻¹, χ = -0.0685 eV⁻¹, U = 3.893 eV
Co (atom 9 and its equivalents): n₀ = 7.2706, χ₀ = -0.0932 eV⁻¹, χ = -0.0684 eV⁻¹, U = 3.887 eV
Co (atom 10 and its equivalents): n₀ = 7.2707, χ₀ = -0.0932 eV⁻¹, χ = -0.0684 eV⁻¹, U = 3.887 eV
(the other sites' lines are left out, though they count in each element's mean)
